# Phonons of Sn in DFT: Sn4B6Pb5O18

Calculated with VASP (r²SCAN+rVV10) and phonopy.

## The displacements

| Run | Atom | Displacement (Å) | Energy above the undisplaced cell (meV) | Restoring force over displacement (eV/Å²) | Electronic steps |
| --- | --- | --- | --- | --- | --- |
| 1 | Sn 1 | 0.0190 0.0000 0.0063 | 1.60 | 8.061 | 20 |
| 2 | Sn 1 | −0.0190 −0.0000 −0.0063 | 1.67 | 8.144 | 15 |

## The run that the report quotes

```
DAV:   9    -0.631974962422E+03    0.13340E-03   -0.33854E-05  6912   0.590E-01    0.490E-02
DAV:  10    -0.631974890902E+03    0.71520E-04   -0.52853E-05 10920   0.147E-01    0.220E-02
DAV:  11    -0.631974893488E+03   -0.25858E-05   -0.58933E-06  5912   0.944E-02    0.206E-02
DAV:  12    -0.631974885184E+03    0.83043E-05   -0.78962E-07  3824   0.585E-02    0.141E-02
DAV:  13    -0.631974879674E+03    0.55095E-05   -0.22329E-06  3736   0.280E-01    0.758E-03
DAV:  14    -0.631974883962E+03   -0.42878E-05   -0.67774E-06  4928   0.439E-02    0.689E-03
DAV:  15    -0.631974884052E+03   -0.89836E-07   -0.26379E-06  3840   0.203E-02
   1 F= -.63197488E+03 E0= -.63197180E+03  d E =-.616890E-02
```

```
  FREE ENERGIE OF THE ION-ELECTRON SYSTEM (eV)
  ---------------------------------------------------
  free  energy   TOTEN  =      -631.97488405 eV

  energy  without entropy=     -631.96871515  energy(sigma->0) =     -631.97179960
 POSITION                                       TOTAL-FORCE (eV/Angst)
 -----------------------------------------------------------------------------------
      9.79244      0.00000      3.26415         0.155564     -0.004777      0.050558
      9.81141      3.27047      6.54094         0.006327     -0.001581     -0.001358
      9.81141      6.54094      9.81141         0.000896     -0.001513     -0.003956
      3.27047      0.00000      3.27047        -0.002126     -0.001514     -0.003507
      3.27047      3.27047      6.54094         0.003991     -0.000078     -0.004824
      6.54094     -0.00000      6.54094        -0.000096     -0.002180     -0.002455
      6.54094      3.27047      9.81141        -0.002431     -0.000371      0.000935
      9.81141      0.00000      9.81141         0.003977     -0.001194      0.001418
      9.81141      6.54094      3.27047        -0.001821     -0.000839     -0.000602
      3.27047     -0.00000      9.81141        -0.000946     -0.003471     -0.002222
      3.27047      6.54094      3.27047         0.000760      0.000601     -0.002704
      6.54094      3.27047      3.27047        -0.000360     -0.004329      0.001152
      6.54094      6.54094      6.54094        -0.001336     -0.000540     -0.001714
      1.63524      1.63523      1.63524        -0.048121     -0.039380     -0.039903
     11.44665      4.90570      8.17617        -0.003294      0.001438      0.002376
      8.17618     -1.63523     11.44665        -0.050957      0.042735     -0.041528
      4.90571      1.63524      4.90570        -0.002015      0.001150      0.001216
      4.90571      4.90570      8.17618        -0.029912      0.021728      0.020620
      8.17617      1.63523      8.17618        -0.000899      0.003145     -0.000395
      8.17618      4.90571     11.44665         0.000571      0.001308      0.001386
      1.63523      1.63523      8.17618         0.000200      0.002060      0.001117
     11.44664      8.17618      4.90570        -0.026642     -0.019085      0.022036
      4.90571      4.90570      1.63524        -0.000211      0.002276      0.000261
      4.90570      8.17618      4.90571        -0.001630      0.001915     -0.001473
      8.17618      4.90571      4.90571         0.000774     -0.000176      0.000681
      4.90571     -1.63524      8.17617        -0.000262      0.002670      0.002885
 -----------------------------------------------------------------------------------
    total drift:                               -0.007860     -0.011426      0.002571
```

## Frequencies at the wave vectors that the supercell holds, in THz

(0.154, −0.308, −0.231): 1.28 1.61 3.34 4.95 5.48 5.53

(0.077, −0.154, 0.385): 1.39 1.73 3.45 4.70 5.55 5.58

Further known sources of error: the electrons' incomplete convergence.
